# Searches of neighbouring compositions: Si3Sn2Se9O

DFT here is VASP in r²SCAN+rVV10. “The potential” is a learned interatomic potential.

Si5Sn3Se15O, as DFT relaxed it:
P1; a 8.320, b 8.331, c 18.843, α 90.5, β 90.7, γ 90.1
Si 0.528 0.472 0.521
Si 0.753 0.748 0.872
Si 0.516 0.994 0.749
Si 0.009 0.035 0.512
Si 0.953 0.501 0.733
Si 0.740 0.290 0.630
Si 0.994 0.000 0.994
Si 0.010 0.509 0.253
Si 0.507 0.503 0.992
Si 0.505 0.002 0.255
Sn 0.246 0.753 0.625
Sn 0.238 0.246 0.863
Sn 0.262 0.262 0.381
Sn 0.755 0.252 0.126
Sn 0.764 0.752 0.387
Sn 0.254 0.754 0.122
Se 0.995 0.761 0.931
Se 0.204 0.484 0.780
Se 0.747 0.509 0.812
Se 0.981 0.238 0.936
Se 0.520 0.760 0.687
Se 0.276 0.477 0.566
Se 0.514 0.240 0.696
Se 0.507 0.267 0.931
Se 0.747 0.990 0.815
Se 0.272 0.975 0.801
Se 0.512 0.740 0.931
Se 0.248 0.034 0.571
Se 0.779 0.045 0.578
Se 0.967 0.743 0.680
Se 0.532 0.258 0.446
Se 0.741 0.013 0.317
Se 0.272 0.991 0.316
Se 0.529 0.721 0.471
Se 0.023 0.271 0.193
Se 0.235 0.014 0.052
Se 0.764 0.987 0.057
Se 0.991 0.741 0.191
Se 0.028 0.793 0.455
Se 0.246 0.529 0.315
Se 0.776 0.493 0.314
Se 0.993 0.258 0.445
Se 0.519 0.769 0.192
Se 0.740 0.514 0.056
Se 0.270 0.492 0.051
Se 0.492 0.237 0.194
O 0.677 0.432 0.577
O 0.894 0.358 0.677
Si has 4 Se/O at 1.64–2.30 Å; Sn has 4 Se at 2.55–2.56 Å.

The relaxation of Si5Sn3Se15O on the coarser k-mesh, printed by the script:
step   energy/eV  volume/Å³  force/(eV/Å)  pressure/GPa  cycles
   1  -697.17791   1262.318        0.1581         1.216      13
   2  -697.26529   1287.688        0.1695         0.741      13
   3  -697.32015    1303.12        0.0528         0.043      12
   4  -697.32129   1306.076        0.0357        -0.015      11

VASP's OSZICAR for Si5Sn3Se15O, on the final 3×3×2 k-mesh:
       N       E                     dE             d eps       ncg     rms          rms(c)
DAV:   1    -0.697540771333E+03   -0.69754E+03   -0.77490E+00  7816   0.118E+01    0.516E+00
DAV:   2    -0.697408133433E+03    0.13264E+00   -0.69222E-01  8248   0.623E+00    0.368E+00
DAV:   3    -0.697432092760E+03   -0.23959E-01   -0.49145E-01  8384   0.240E+00    0.718E-01
DAV:   4    -0.697414956379E+03    0.17136E-01   -0.85655E-02  8088   0.176E+00    0.453E-01
DAV:   5    -0.697414838036E+03    0.11834E-03   -0.10435E-02  8160   0.492E-01    0.170E-01
DAV:   6    -0.697414591572E+03    0.24646E-03   -0.12617E-03  8240   0.202E-01    0.673E-02
DAV:   7    -0.697414380294E+03    0.21128E-03   -0.33546E-04  7416   0.738E-02    0.212E-02
DAV:   8    -0.697414401792E+03   -0.21498E-04   -0.95398E-06  3872   0.525E-02    0.917E-03
DAV:   9    -0.697414351925E+03    0.49867E-04   -0.71599E-06  3776   0.361E-02    0.600E-03
DAV:  10    -0.697414366066E+03   -0.14141E-04   -0.59037E-06  3632   0.391E-02
   1 F= -.69741437E+03 E0= -.69741437E+03  d E =-.287137E-24

Si4Sn2Se11O, as DFT relaxed it:
P1; a 7.103, b 7.237, c 11.618, α 90.0, β 98.5, γ 119.4
Si 0.251 0.751 0.504
Si 0.274 0.046 0.755
Si 0.294 0.009 0.295
Si 0.738 0.002 0.710
Sn 0.010 0.031 0.006
Sn 0.238 0.501 0.234
Se 0.076 0.714 0.659
Se 0.021 0.429 0.401
Se 0.946 0.841 0.194
Se 0.668 0.786 0.859
Se 0.581 0.762 0.549
Se 0.340 0.025 0.951
Se 0.004 0.378 0.033
Se 0.612 0.243 0.702
Se 0.511 0.896 0.231
Se 0.506 0.362 0.280
Se 0.104 0.243 0.712
O 0.265 0.948 0.430
Si has 4 Se/O at 1.64–2.31 Å; Sn has 4 Se at 2.54–2.56 Å.

The relaxation of Si4Sn2Se11O on the coarser k-mesh, printed by the script:
step   energy/eV  volume/Å³  force/(eV/Å)  pressure/GPa  cycles
   1  -256.35609    502.292        0.2238         1.069      12
   2  -256.37075    512.397        0.2174         0.687      10
   3  -256.38923    513.644        0.0261         0.012      11
   4  -256.38967    512.858        0.0159          0.01      11

VASP's OSZICAR for Si4Sn2Se11O, on the final 4×4×2 k-mesh:
       N       E                     dE             d eps       ncg     rms          rms(c)
DAV:   1    -0.256440993656E+03   -0.25644E+03   -0.27240E+00  5344   0.128E+01    0.301E+00
DAV:   2    -0.256400179596E+03    0.40814E-01   -0.34541E-01  5832   0.396E+00    0.251E+00
DAV:   3    -0.256404608589E+03   -0.44290E-02   -0.13159E-01  5728   0.188E+00    0.648E-01
DAV:   4    -0.256402499285E+03    0.21093E-02   -0.24986E-02  5768   0.103E+00    0.354E-01
DAV:   5    -0.256402471218E+03    0.28066E-04   -0.28609E-03  6312   0.365E-01    0.860E-02
DAV:   6    -0.256402423197E+03    0.48021E-04   -0.18236E-04  6208   0.175E-01    0.677E-02
DAV:   7    -0.256402392961E+03    0.30236E-04   -0.12298E-04  5832   0.876E-02    0.176E-02
DAV:   8    -0.256402383838E+03    0.91232E-05   -0.16295E-05  3664   0.610E-02    0.963E-03
DAV:   9    -0.256402369486E+03    0.14352E-04   -0.13278E-05  3168   0.292E-02    0.310E-03
DAV:  10    -0.256402370120E+03   -0.63433E-06   -0.28598E-06  2432   0.510E-02
   1 F= -.25640237E+03 E0= -.25640237E+03  d E =-.359764E-26

Si4Sn3Se13O, as DFT relaxed it:
P1; a 10.342, b 10.485, c 11.236, α 104.1, β 93.3, γ 101.8
Si 0.018 0.013 0.998
Si 0.991 0.307 0.872
Si 0.252 0.564 0.130
Si 0.587 0.164 0.309
Si 0.861 0.711 0.420
Si 0.157 0.286 0.585
Si 0.487 0.205 0.631
Si 0.710 0.380 0.835
Sn 0.330 0.898 0.051
Sn 0.602 0.460 0.167
Sn 0.902 0.044 0.328
Sn 0.185 0.599 0.458
Sn 0.446 0.862 0.711
Sn 0.782 0.741 0.751
Se 0.021 0.162 0.693
Se 0.689 0.952 0.786
Se 0.351 0.070 0.726
Se 0.204 0.434 0.930
Se 0.328 0.726 0.846
Se 0.666 0.588 0.879
Se 0.575 0.001 0.130
Se 0.593 0.280 0.967
Se 0.236 0.108 0.062
Se 0.913 0.186 0.008
Se 0.849 0.573 0.227
Se 0.896 0.890 0.111
Se 0.477 0.645 0.164
Se 0.184 0.762 0.175
Se 0.150 0.139 0.398
Se 0.152 0.432 0.247
Se 0.808 0.255 0.356
Se 0.482 0.334 0.312
Se 0.433 0.697 0.501
Se 0.487 0.056 0.445
Se 0.080 0.804 0.485
Se 0.762 0.888 0.440
Se 0.750 0.581 0.535
Se 0.380 0.378 0.643
Se 0.067 0.469 0.601
Se 0.026 0.857 0.820
O 0.869 0.382 0.849
O 0.639 0.280 0.700
Si has 4 Se/O at 1.64–2.30 Å; Sn has 4 Se at 2.52–2.57 Å.

The relaxation of Si4Sn3Se13O on the coarser k-mesh, printed by the script:
step   energy/eV  volume/Å³  force/(eV/Å)  pressure/GPa  cycles
   1  -620.02001   1116.399        0.1848         1.188      10
   2  -620.07273   1138.839        0.2027         0.764      12
   3  -620.11372     1149.3        0.0382         -0.02      12

VASP's OSZICAR for Si4Sn3Se13O, on the final 3×3×2 k-mesh:
       N       E                     dE             d eps       ncg     rms          rms(c)
DAV:   1    -0.620240406203E+03   -0.62024E+03   -0.74437E+00  7264   0.161E+01    0.502E+00
DAV:   2    -0.620122248088E+03    0.11816E+00   -0.74311E-01  7472   0.615E+00    0.344E+00
DAV:   3    -0.620150783778E+03   -0.28536E-01   -0.68284E-01  7472   0.457E+00    0.109E+00
DAV:   4    -0.620133465393E+03    0.17318E-01   -0.22521E-01  7216   0.305E+00    0.920E-01
DAV:   5    -0.620126203758E+03    0.72616E-02   -0.10184E-01  7320   0.183E+00    0.363E-01
DAV:   6    -0.620126715952E+03   -0.51219E-03   -0.31745E-02  7152   0.881E-01    0.278E-01
DAV:   7    -0.620125399354E+03    0.13166E-02   -0.48425E-03  6672   0.446E-01    0.113E-01
DAV:   8    -0.620125660041E+03   -0.26069E-03   -0.34670E-03  6176   0.141E-01    0.392E-02
DAV:   9    -0.620125554039E+03    0.10600E-03   -0.13740E-04  5368   0.710E-02    0.181E-02
DAV:  10    -0.620125527452E+03    0.26586E-04   -0.16247E-05  3616   0.589E-02    0.840E-03
DAV:  11    -0.620125497152E+03    0.30300E-04   -0.40432E-05  4096   0.399E-02    0.905E-03
DAV:  12    -0.620125492264E+03    0.48883E-05   -0.71725E-06  3160   0.460E-02
   1 F= -.62012549E+03 E0= -.62012549E+03  d E =-.313944E-26

Si5Sn3Se14O2, as DFT relaxed it:
P1; a 4.642, b 8.208, c 17.057, α 85.9, β 89.9, γ 89.9
Si 0.729 0.527 0.488
Si 0.225 0.001 0.753
Si 0.232 0.442 0.029
Si 0.230 0.051 0.224
Si 0.730 0.216 0.141
Sn 0.235 0.719 0.889
Sn 0.727 0.253 0.627
Sn 0.232 0.780 0.361
Se 0.472 0.998 0.869
Se 0.983 0.756 0.756
Se 0.973 0.283 0.494
Se 0.474 0.440 0.911
Se 0.446 0.986 0.633
Se 0.482 0.530 0.605
Se 0.010 0.252 0.756
Se 0.997 0.690 0.023
Se 0.434 0.069 0.345
Se 0.027 0.798 0.223
Se 0.963 0.204 0.023
Se 0.515 0.513 0.369
Se 0.501 0.462 0.143
Se 0.945 0.777 0.489
O 0.481 0.077 0.156
O 0.978 0.191 0.208
Si has 4 Se/O at 1.63–2.33 Å; Sn has 4 Se at 2.54–2.55 Å.

The relaxation of Si5Sn3Se14O2 on the coarser k-mesh, printed by the script:
step   energy/eV  volume/Å³  force/(eV/Å)  pressure/GPa  cycles
   1  -343.22818    628.102        0.2257         1.199      12
   2  -343.25454    640.729        0.2275         0.872      10
   3  -343.28321    648.362        0.0308        -0.004      10

VASP's OSZICAR for Si5Sn3Se14O2, on the final 5×3×2 k-mesh:
       N       E                     dE             d eps       ncg     rms          rms(c)
DAV:   1    -0.343404140405E+03   -0.34340E+03   -0.39416E+00  6720   0.133E+01    0.390E+00
DAV:   2    -0.343335971159E+03    0.68169E-01   -0.30281E-01  6744   0.563E+00    0.274E+00
DAV:   3    -0.343351314422E+03   -0.15343E-01   -0.23257E-01  6776   0.298E+00    0.574E-01
DAV:   4    -0.343341116820E+03    0.10198E-01   -0.41303E-02  6696   0.179E+00    0.349E-01
DAV:   5    -0.343341249647E+03   -0.13283E-03   -0.78772E-03  6840   0.472E-01    0.128E-01
DAV:   6    -0.343341076678E+03    0.17297E-03   -0.67580E-04  6584   0.245E-01    0.509E-02
DAV:   7    -0.343341003843E+03    0.72836E-04   -0.19503E-04  5888   0.872E-02    0.186E-02
DAV:   8    -0.343341007592E+03   -0.37494E-05   -0.16472E-05  4056   0.463E-02
   1 F= -.34334101E+03 E0= -.34334101E+03  d E =-.238463E-15

SiO2, as DFT relaxed it:
P3221; a 4.863, b 4.863, c 5.373, α 90.0, β 90.0, γ 120.0
Si 3a 0.000 0.464 0.333
O 6c 0.132 0.722 0.556
Si has 4 O at 1.61–1.62 Å.

The relaxation of SiO2 on the coarser k-mesh, printed by the script:
step  energy/eV  volume/Å³  force/(eV/Å)  pressure/GPa  cycles
   1  -88.07695    113.867        0.0463        -0.839       9
   2  -88.09082    111.604        0.0394        -0.393      10
   3  -88.09409    109.808         0.026        -0.094      11
   4  -88.09419    110.044        0.0043         0.047      11

VASP's OSZICAR for SiO2, on the final 6×6×4 k-mesh:
       N       E                     dE             d eps       ncg     rms          rms(c)
DAV:   1    -0.881261373132E+02   -0.88126E+02   -0.13329E+00  2960   0.824E+00    0.309E+00
DAV:   2    -0.880983415872E+02    0.27796E-01   -0.99596E-02  3472   0.250E+00    0.250E+00
DAV:   3    -0.880947841056E+02    0.35575E-02   -0.27158E-02  3616   0.875E-01    0.635E-01
DAV:   4    -0.880943534886E+02    0.43062E-03   -0.31748E-03  3808   0.584E-01    0.208E-01
DAV:   5    -0.880942916408E+02    0.61848E-04   -0.31457E-04  3312   0.106E-01    0.732E-02
DAV:   6    -0.880943039169E+02   -0.12276E-04   -0.28413E-05  3408   0.326E-02    0.492E-02
DAV:   7    -0.880943063349E+02   -0.24180E-05   -0.53708E-06  2640   0.245E-02
   1 F= -.88094306E+02 E0= -.88094306E+02  d E =-.463303E-27

The lowest states of the two searches for Si5Sn4Se16O2, in the potential:
group  atoms  Å³/atom  meV/atom
P1        54    25.68       0.0
P1        27    25.67       0.2
P1        54    25.69       0.3
P1        27    25.70       1.6
P1        27    25.72       2.8
P1        27    26.09       4.3
P1        54    26.27       5.9
P1        54    27.79       6.0
P1        54    26.43       7.6
P1        54    26.31       8.4
P1        54    26.35       8.7
P1        54    26.34       9.0

The lowest of them:
P1; a 7.554, b 12.824, c 15.094, α 96.5, β 97.1, γ 104.8
Si 0.690 0.250 0.986
Si 0.292 0.750 0.141
Si 0.933 0.750 0.778
Si 0.545 0.236 0.195
Si 0.114 0.261 0.111
Si 0.689 0.750 0.485
Si 0.293 0.250 0.641
Si 0.935 0.251 0.278
Si 0.544 0.735 0.695
Si 0.113 0.761 0.611
Sn 0.222 0.248 0.881
Sn 0.758 0.751 0.247
Sn 0.849 0.741 0.002
Sn 0.362 0.759 0.903
Sn 0.220 0.748 0.381
Sn 0.760 0.251 0.748
Sn 0.850 0.241 0.503
Sn 0.363 0.259 0.404
Se 0.540 0.374 0.946
Se 0.569 0.123 0.072
Se 0.056 0.385 0.833
Se 0.101 0.126 0.998
Se 0.565 0.376 0.701
Se 0.669 0.124 0.861
Se 0.137 0.872 0.100
Se 0.202 0.623 0.234
Se 0.684 0.883 0.961
Se 0.735 0.611 0.110
Se 0.162 0.388 0.365
Se 0.273 0.628 0.016
Se 0.858 0.614 0.860
Se 0.408 0.370 0.169
Se 0.369 0.617 0.772
Se 0.957 0.377 0.060
Se 0.539 0.874 0.446
Se 0.567 0.623 0.571
Se 0.055 0.885 0.332
Se 0.099 0.626 0.497
Se 0.564 0.876 0.201
Se 0.668 0.625 0.361
Se 0.138 0.372 0.600
Se 0.203 0.123 0.735
Se 0.685 0.383 0.461
Se 0.736 0.111 0.610
Se 0.161 0.887 0.864
Se 0.274 0.128 0.516
Se 0.860 0.114 0.361
Se 0.407 0.870 0.669
Se 0.371 0.117 0.272
Se 0.956 0.877 0.560
O 0.756 0.295 0.248
O 0.011 0.204 0.190
O 0.755 0.795 0.748
O 0.009 0.704 0.689
Si has 4 Se/O at 1.63–2.31 Å; Sn has 4 Se at 2.53–2.58 Å.

The lowest states of the two searches for Si5Sn3Se14O2, in the potential:
group  atoms  Å³/atom  meV/atom
P1        24    26.17       0.0
P1        24    26.09       1.2
P1        48    26.52       5.2
P1        48    26.46       9.3
P1        48    26.51       9.4
P1        48    26.65      11.2
P1        24    25.88      13.7
P1        24    25.76      14.1
P1        24    25.90      15.9
P1        24    25.94      16.0
P1        48    26.05      18.0
P1        48    25.93      18.7

The lowest of them:
P1; a 4.614, b 8.055, c 16.927, α 86.7, β 89.9, γ 89.9
Si 0.726 0.527 0.488
Si 0.227 0.001 0.752
Si 0.233 0.443 0.029
Si 0.232 0.051 0.225
Si 0.732 0.217 0.141
Sn 0.232 0.720 0.889
Sn 0.730 0.253 0.627
Sn 0.228 0.780 0.362
Se 0.477 0.000 0.869
Se 0.981 0.753 0.756
Se 0.974 0.280 0.494
Se 0.476 0.441 0.910
Se 0.448 0.983 0.632
Se 0.477 0.530 0.606
Se 0.010 0.256 0.756
Se 0.994 0.694 0.023
Se 0.437 0.069 0.346
Se 0.023 0.795 0.224
Se 0.964 0.201 0.023
Se 0.511 0.511 0.368
Se 0.503 0.466 0.142
Se 0.943 0.781 0.490
O 0.484 0.075 0.156
O 0.981 0.193 0.208
Si has 4 Se/O at 1.63–2.32 Å; Sn has 4 Se at 2.52–2.53 Å.

The lowest states of the two searches for Si4Sn3Se13O, in the potential:
group  atoms  Å³/atom  meV/atom
P1        42    26.58       0.0
P1        42    26.54       0.7
P1        42    26.59       0.7
P1        42    26.56       1.0
P1        42    26.47       1.9
P1        42    26.55       2.3
P1        42    26.50       2.5
P1        42    26.63       2.6
P1        42    26.59       2.7
P1        42    26.58       3.0
P1        42    26.65       3.3
P1        42    26.67       3.3

The lowest of them:
P1; a 10.245, b 10.363, c 11.162, α 104.4, β 92.7, γ 102.1
Si 0.018 0.013 0.999
Si 0.992 0.306 0.872
Si 0.253 0.563 0.130
Si 0.586 0.163 0.309
Si 0.861 0.712 0.421
Si 0.157 0.286 0.585
Si 0.486 0.205 0.631
Si 0.711 0.380 0.835
Sn 0.330 0.899 0.050
Sn 0.602 0.460 0.167
Sn 0.902 0.045 0.328
Sn 0.184 0.599 0.458
Sn 0.446 0.862 0.710
Sn 0.782 0.741 0.752
Se 0.023 0.158 0.692
Se 0.690 0.953 0.786
Se 0.348 0.069 0.727
Se 0.207 0.433 0.928
Se 0.326 0.724 0.845
Se 0.667 0.591 0.883
Se 0.576 0.000 0.128
Se 0.594 0.278 0.969
Se 0.237 0.110 0.063
Se 0.911 0.187 0.009
Se 0.849 0.573 0.227
Se 0.895 0.888 0.112
Se 0.480 0.647 0.164
Se 0.184 0.763 0.175
Se 0.151 0.140 0.395
Se 0.152 0.430 0.247
Se 0.809 0.257 0.356
Se 0.481 0.336 0.314
Se 0.433 0.696 0.500
Se 0.485 0.053 0.445
Se 0.081 0.806 0.485
Se 0.760 0.891 0.441
Se 0.749 0.580 0.536
Se 0.381 0.381 0.643
Se 0.066 0.470 0.602
Se 0.027 0.856 0.818
O 0.871 0.382 0.848
O 0.638 0.281 0.700
Si has 4 Se/O at 1.63–2.29 Å; Sn has 4 Se at 2.50–2.54 Å.

The lowest states of the two searches for Si4Sn2Se11O, in the potential:
group  atoms  Å³/atom  meV/atom
P1        18    27.91       0.0
P1        18    28.00       2.8
P1        18    28.37       3.8
P1        18    28.46       5.5
P1        36    26.04       6.7
P1        36    27.96       6.9
P1        18    27.40       7.4
P1        18    28.07       9.7
P1        36    28.29      11.0
P1        18    27.10      11.3
P1        36    29.85      11.7
P1        36    28.02      12.2

The lowest of them:
P1; a 7.053, b 7.183, c 11.553, α 90.2, β 98.6, γ 119.4
Si 0.251 0.752 0.504
Si 0.276 0.046 0.756
Si 0.293 0.009 0.295
Si 0.739 0.003 0.710
Sn 0.011 0.031 0.006
Sn 0.237 0.501 0.234
Se 0.077 0.713 0.660
Se 0.020 0.428 0.400
Se 0.944 0.838 0.192
Se 0.669 0.786 0.859
Se 0.582 0.763 0.548
Se 0.343 0.026 0.952
Se 0.003 0.376 0.033
Se 0.614 0.244 0.703
Se 0.510 0.895 0.232
Se 0.505 0.363 0.279
Se 0.106 0.245 0.714
O 0.262 0.948 0.430
Si has 4 Se/O at 1.63–2.30 Å; Sn has 4 Se at 2.52–2.54 Å.

The lowest states of the two searches for Si6Sn3Se16O2, in the potential:
group  atoms  Å³/atom  meV/atom
P1        54    25.49       0.0
P1        54    25.55       2.8
P1        54    25.55       3.0
P1        54    25.52       4.7
P1        54    25.62       5.3
P1        54    25.62       5.4
P1        54    25.43       6.6
P1        54    25.58       8.0
P1        54    25.72       8.1
P1        54    25.57       8.2
P1        54    25.68       8.6
P1        54    25.48       8.7

The lowest of them:
P1; a 10.218, b 11.008, c 12.675, α 76.6, β 83.0, γ 87.6
Si 0.096 0.318 0.028
Si 0.793 0.877 0.457
Si 0.561 0.775 0.886
Si 0.641 0.028 0.928
Si 0.342 0.660 0.318
Si 0.109 0.569 0.780
Si 0.285 0.847 0.803
Si 0.876 0.465 0.209
Si 0.005 0.745 0.253
Si 0.766 0.664 0.724
Si 0.546 0.559 0.095
Si 0.310 0.434 0.580
Sn 0.006 0.996 0.001
Sn 0.870 0.201 0.475
Sn 0.459 0.963 0.363
Sn 0.633 0.333 0.684
Sn 0.443 0.230 0.100
Sn 0.216 0.109 0.565
Se 0.890 0.052 0.351
Se 0.203 0.245 0.177
Se 0.754 0.201 0.836
Se 0.881 0.328 0.099
Se 0.983 0.132 0.647
Se 0.570 0.166 0.263
Se 0.629 0.236 0.523
Se 0.461 0.829 0.226
Se 0.762 0.965 0.071
Se 0.366 0.035 0.713
Se 0.429 0.075 0.982
Se 0.246 0.727 0.685
Se 0.580 0.888 0.528
Se 0.116 0.923 0.172
Se 0.217 0.978 0.427
Se 0.994 0.637 0.122
Se 0.893 0.820 0.613
Se 0.070 0.852 0.874
Se 0.743 0.542 0.606
Se 0.129 0.672 0.393
Se 0.795 0.750 0.338
Se 0.557 0.423 0.983
Se 0.896 0.583 0.857
Se 0.439 0.593 0.476
Se 0.309 0.315 0.456
Se 0.655 0.503 0.246
Se 0.205 0.495 0.936
Se 0.337 0.554 0.183
Se 0.098 0.205 0.899
Se 0.392 0.358 0.742
Se 0.973 0.404 0.365
Se 0.095 0.460 0.649
O 0.624 0.912 0.870
O 0.403 0.789 0.877
O 0.584 0.690 0.006
O 0.633 0.710 0.791
Si has 4 Se/O at 1.63–2.30 Å; Sn has 4 Se at 2.50–2.56 Å.

The lowest states of the two searches for Si5Sn3Se15O, in the potential:
group  atoms  Å³/atom  meV/atom
P1        48    26.30       0.0
P1        48    26.30       3.5
P1        24    27.38       4.1
P1        48    26.17       5.3
P1        24    27.47       5.4
P1        48    26.38       5.6
P1        24    26.30       5.6
P1        48    27.44       6.0
P1        24    27.40       6.5
P1        48    26.52       7.3
P1        24    27.58       7.4
P1        48    27.38       7.4

The lowest of them:
P1; a 8.152, b 8.169, c 18.958, α 90.5, β 90.7, γ 90.1
Si 0.528 0.473 0.520
Si 0.753 0.748 0.872
Si 0.515 0.994 0.749
Si 0.009 0.033 0.512
Si 0.954 0.501 0.733
Si 0.741 0.290 0.630
Si 0.995 0.000 0.994
Si 0.010 0.509 0.253
Si 0.506 0.503 0.992
Si 0.506 0.001 0.254
Sn 0.246 0.753 0.625
Sn 0.238 0.247 0.864
Sn 0.262 0.262 0.381
Sn 0.755 0.253 0.126
Sn 0.764 0.752 0.387
Sn 0.255 0.754 0.122
Se 0.998 0.759 0.931
Se 0.209 0.489 0.782
Se 0.745 0.506 0.812
Se 0.979 0.242 0.936
Se 0.522 0.756 0.687
Se 0.271 0.476 0.566
Se 0.511 0.243 0.695
Se 0.510 0.263 0.931
Se 0.749 0.993 0.815
Se 0.267 0.975 0.801
Se 0.509 0.742 0.931
Se 0.251 0.036 0.570
Se 0.776 0.042 0.578
Se 0.965 0.747 0.680
Se 0.535 0.256 0.446
Se 0.745 0.015 0.317
Se 0.269 0.989 0.316
Se 0.525 0.725 0.470
Se 0.026 0.269 0.193
Se 0.239 0.016 0.052
Se 0.761 0.985 0.057
Se 0.989 0.744 0.190
Se 0.029 0.786 0.456
Se 0.249 0.531 0.315
Se 0.772 0.491 0.314
Se 0.990 0.259 0.445
Se 0.522 0.765 0.191
Se 0.743 0.516 0.056
Se 0.266 0.490 0.051
Se 0.490 0.240 0.194
O 0.679 0.434 0.577
O 0.896 0.356 0.677
Si has 4 Se/O at 1.63–2.29 Å; Sn has 4 Se at 2.53–2.54 Å.
